# A search under pressure: Y2Ti3Pb3H30

DFT here is VASP in r²SCAN+rVV10.

S1 at 5 GPa, as DFT relaxed it:
Cm; a 63.124, b 3.209, c 3.276, α 90.0, β 90.2, γ 90.0
Y 2a 0.684 0.500 0.998
Y 2a 0.730 0.000 0.500
Ti 2a 0.833 0.500 0.010
Ti 2a 0.769 0.500 0.003
Ti 2a 0.801 0.000 0.505
H 2a 0.535 0.500 0.974
H 2a 0.575 0.500 0.981
H 2a 0.547 0.000 0.473
H 2a 0.528 0.500 0.153
H 2a 0.595 0.000 0.663
H 2a 0.588 0.000 0.487
H 2a 0.818 0.500 0.508
H 2a 0.785 0.500 0.504
H 2a 0.735 0.500 0.000
H 2a 0.708 0.000 0.999
H 2a 0.707 0.500 0.498
H 2a 0.684 0.000 0.497
H 2a 0.785 0.000 0.004
H 2a 0.817 0.000 0.007
H 2a 0.754 0.500 0.502
H 2a 0.754 0.000 0.001
H 2a 0.514 0.000 0.629
H 2a 0.554 0.000 0.657
H 2a 0.609 0.500 0.167
H 2a 0.617 0.500 0.002
H 4b 0.656 0.620 0.480
H 2a 0.627 0.000 0.490
H 2a 0.568 0.500 0.159
H 2a 0.987 0.000 0.106
H 2a 0.662 0.000 0.999
H 2a 0.848 0.000 0.014
H 2a 0.633 0.000 0.686
H 2a 0.997 0.000 0.994
H 2a 0.505 0.000 0.483
Pb 2a 0.872 0.500 0.519
Pb 2a 0.955 0.500 0.579
Pb 2a 0.914 0.000 0.146
Y has 12 or 14 H at 2.13–2.46 Å; Ti has 6 to 9 H at 1.85–2.15 Å; Pb has 2 to 7 H at 2.75–4.62 Å; H–H contacts of 0.74–0.77 Å.

VASP's OSZICAR for S1 at 5 GPa, and the stress from its OUTCAR, to which the script adds a correction for the finite basis (the Pulay stress):
       N       E                     dE             d eps       ncg     rms          rms(c)
DAV:   1    -0.374553672709E+03   -0.37455E+03   -0.60418E+01 20224   0.403E+01    0.132E+01
DAV:   2    -0.376367773820E+03   -0.18141E+01   -0.79981E+01 20472   0.348E+01    0.270E+01
DAV:   3    -0.361955725032E+03    0.14412E+02   -0.78350E+01 19888   0.513E+01    0.809E+00
DAV:   4    -0.361250977997E+03    0.70475E+00   -0.93121E+00 20424   0.148E+01    0.537E+00
DAV:   5    -0.360941211481E+03    0.30977E+00   -0.32645E+00 20552   0.807E+00    0.340E+00
DAV:   6    -0.360795272518E+03    0.14594E+00   -0.53687E-01 19656   0.414E+00    0.218E+00
DAV:   7    -0.360727031776E+03    0.68241E-01   -0.17429E-01 20512   0.277E+00    0.104E+00
DAV:   8    -0.360696394422E+03    0.30637E-01   -0.11647E-01 21160   0.200E+00    0.619E-01
DAV:   9    -0.360685804732E+03    0.10590E-01   -0.18405E-02 20080   0.121E+00    0.418E-01
DAV:  10    -0.360673560098E+03    0.12245E-01   -0.70711E-03 20488   0.768E-01    0.336E-01
DAV:  11    -0.360669154980E+03    0.44051E-02   -0.89556E-03 19704   0.745E-01    0.293E-01
DAV:  12    -0.360662086643E+03    0.70683E-02   -0.26386E-03 20896   0.375E-01    0.171E-01
DAV:  13    -0.360651647485E+03    0.10439E-01   -0.33045E-03 20152   0.529E-01    0.913E-02
DAV:  14    -0.360650283138E+03    0.13643E-02   -0.45288E-03 18560   0.319E-01    0.102E-01
DAV:  15    -0.360648139762E+03    0.21434E-02   -0.84517E-04 20520   0.289E-01    0.529E-02
DAV:  16    -0.360647340057E+03    0.79971E-03   -0.12771E-03 16720   0.242E-01    0.263E-02
DAV:  17    -0.360647579409E+03   -0.23935E-03   -0.25249E-03 14312   0.114E-01    0.344E-02
DAV:  18    -0.360647594560E+03   -0.15151E-04   -0.11972E-04 14936   0.533E-02    0.356E-02
DAV:  19    -0.360647588222E+03    0.63383E-05   -0.93086E-06 10816   0.303E-02
   1 F= -.36064759E+03 E0= -.36062769E+03  d E =-.398051E-01
  in kB      43.61766    43.79203    43.62315     0.00000    -0.00000    -0.07366
  external pressure =       43.68 kB  Pullay stress =        0.00 kB

S6 at 5 GPa, as DFT relaxed it:
Cm; a 63.061, b 3.283, c 3.203, α 90.0, β 90.7, γ 90.0
Y 2a 0.672 0.500 0.719
Y 2a 0.625 0.000 0.208
Ti 2a 0.522 0.500 0.680
Ti 2a 0.587 0.500 0.699
Ti 2a 0.555 0.000 0.190
H 2a 0.821 0.000 0.246
H 2a 0.780 0.000 0.241
H 2a 0.808 0.500 0.747
H 2a 0.828 0.000 0.066
H 2a 0.761 0.500 0.557
H 2a 0.768 0.500 0.737
H 2a 0.537 0.000 0.685
H 2a 0.571 0.000 0.694
H 2a 0.621 0.500 0.706
H 2a 0.647 0.500 0.212
H 2a 0.648 0.000 0.713
H 2a 0.671 0.000 0.218
H 2a 0.570 0.500 0.195
H 2a 0.539 0.500 0.185
H 2a 0.601 0.000 0.702
H 2a 0.602 0.500 0.202
H 2a 0.841 0.500 0.587
H 2a 0.801 0.500 0.560
H 2a 0.746 0.000 0.049
H 2a 0.739 0.000 0.232
H 2a 0.700 0.000 0.849
H 2a 0.729 0.500 0.737
H 2a 0.787 0.000 0.059
H 2a 0.868 0.000 0.106
H 2a 0.694 0.500 0.222
H 2a 0.507 0.500 0.178
H 2a 0.699 0.000 0.609
H 2a 0.723 0.500 0.537
H 2a 0.858 0.000 0.240
H 2a 0.850 0.500 0.741
Pb 2a 0.983 0.500 0.686
Pb 2a 0.901 0.500 0.670
Pb 2a 0.941 0.000 0.189
Y has 12 or 14 H at 2.11–2.44 Å; Ti has 6 to 9 H at 1.85–2.16 Å; Pb has 2 to 7 H at 2.74–4.64 Å; H–H contacts of 0.74–0.77 Å.

VASP's OSZICAR for S6 at 5 GPa, and the stress from its OUTCAR, to which the script adds a correction for the finite basis (the Pulay stress):
       N       E                     dE             d eps       ncg     rms          rms(c)
DAV:   1    -0.371525292404E+03   -0.37153E+03   -0.48462E+01 19952   0.365E+01    0.126E+01
DAV:   2    -0.375709079703E+03   -0.41838E+01   -0.85344E+01 19792   0.336E+01    0.264E+01
DAV:   3    -0.361687461471E+03    0.14022E+02   -0.76725E+01 19584   0.481E+01    0.847E+00
DAV:   4    -0.361288277558E+03    0.39918E+00   -0.11617E+01 20400   0.149E+01    0.569E+00
DAV:   5    -0.360924842394E+03    0.36344E+00   -0.38414E+00 20536   0.818E+00    0.346E+00
DAV:   6    -0.360781831758E+03    0.14301E+00   -0.59584E-01 20112   0.468E+00    0.229E+00
DAV:   7    -0.360695890515E+03    0.85941E-01   -0.18213E-01 20032   0.285E+00    0.868E-01
DAV:   8    -0.360674291196E+03    0.21599E-01   -0.77494E-02 20688   0.157E+00    0.627E-01
DAV:   9    -0.360662535089E+03    0.11756E-01   -0.20833E-02 19920   0.104E+00    0.463E-01
DAV:  10    -0.360649561277E+03    0.12974E-01   -0.78734E-03 19808   0.728E-01    0.307E-01
DAV:  11    -0.360644498012E+03    0.50633E-02   -0.88483E-03 19632   0.611E-01    0.249E-01
DAV:  12    -0.360637236346E+03    0.72617E-02   -0.28085E-03 21184   0.401E-01    0.168E-01
DAV:  13    -0.360627756375E+03    0.94800E-02   -0.25485E-03 19744   0.441E-01    0.103E-01
DAV:  14    -0.360625174571E+03    0.25818E-02   -0.39183E-03 18880   0.324E-01    0.792E-02
DAV:  15    -0.360623121171E+03    0.20534E-02   -0.12923E-03 19064   0.292E-01    0.386E-02
DAV:  16    -0.360622712393E+03    0.40878E-03   -0.20769E-03 16832   0.210E-01    0.170E-02
DAV:  17    -0.360622930793E+03   -0.21840E-03   -0.23254E-03 14512   0.114E-01    0.348E-02
DAV:  18    -0.360622953777E+03   -0.22984E-04   -0.12282E-04 14488   0.494E-02    0.381E-02
DAV:  19    -0.360622951382E+03    0.23952E-05   -0.48728E-06 10096   0.199E-02
   1 F= -.36062295E+03 E0= -.36060358E+03  d E =-.387344E-01
  in kB      43.68543    44.20181    44.54890     0.00000     0.00000    -0.05173
  external pressure =       44.15 kB  Pullay stress =        0.00 kB

S9 at 5 GPa, as DFT relaxed it:
P1; a 3.199, b 3.225, c 32.360, α 90.3, β 91.6, γ 90.0
Y 0.627 0.098 0.764
Y 0.152 0.602 0.853
Ti 0.191 0.610 0.994
Ti 0.674 0.107 0.928
Ti 0.708 0.113 0.060
H 0.434 0.188 0.469
H 0.461 0.211 0.545
H 0.941 0.558 0.501
H 0.606 0.071 0.460
H 0.136 0.719 0.584
H 0.980 0.550 0.580
H 0.683 0.615 0.088
H 0.701 0.611 0.026
H 0.165 0.105 0.897
H 0.640 0.600 0.809
H 0.140 0.100 0.811
H 0.127 0.597 0.765
H 0.198 0.112 0.026
H 0.214 0.114 0.089
H 0.683 0.608 0.961
H 0.183 0.108 0.961
H 0.072 0.653 0.431
H 0.116 0.703 0.506
H 0.640 0.042 0.625
H 0.513 0.233 0.623
H 0.489 0.587 0.710
H 0.063 0.537 0.655
H 0.627 0.053 0.542
H 0.539 0.119 0.379
H 0.114 0.097 0.720
H 0.665 0.605 0.897
H 0.729 0.589 0.710
H 0.112 0.753 0.661
H 0.434 0.142 0.399
H 0.923 0.611 0.413
Pb 0.506 0.120 0.237
Pb 0.901 0.615 0.151
Pb 0.990 0.625 0.314
Y has 8 or 14 H at 2.12–2.42 Å; Ti has 8 H at 1.85–1.95 Å; Pb has 1 to 7 H at 2.15–5.14 Å; H–H contacts of 0.74–0.77 Å.

VASP's OSZICAR for S9 at 5 GPa, and the stress from its OUTCAR, to which the script adds a correction for the finite basis (the Pulay stress):
       N       E                     dE             d eps       ncg     rms          rms(c)
DAV:   1    -0.476193799053E+03   -0.47619E+03   -0.30657E+02 21520   0.827E+01    0.473E+01
DAV:   2    -0.414551562357E+03    0.61642E+02   -0.31078E+02 19664   0.481E+01    0.501E+01
DAV:   3    -0.392513014970E+03    0.22039E+02   -0.38406E+02 21224   0.170E+02    0.353E+01
DAV:   4    -0.374122635766E+03    0.18390E+02   -0.14757E+02 20104   0.564E+01    0.254E+01
DAV:   5    -0.365651644216E+03    0.84710E+01   -0.16975E+01 21168   0.168E+01    0.181E+01
DAV:   6    -0.362811524810E+03    0.28401E+01   -0.49192E+00 21032   0.106E+01    0.129E+01
DAV:   7    -0.362722898009E+03    0.88627E-01   -0.21143E+01 20064   0.210E+01    0.109E+01
DAV:   8    -0.361125138825E+03    0.15978E+01   -0.33002E+00 20216   0.990E+00    0.606E+00
DAV:   9    -0.361438418930E+03   -0.31328E+00   -0.42779E-01 20904   0.442E+00    0.739E+00
DAV:  10    -0.361249869361E+03    0.18855E+00   -0.91871E-01 19824   0.392E+00    0.692E+00
DAV:  11    -0.360630268825E+03    0.61960E+00   -0.69119E+00 19904   0.103E+01    0.263E+00
DAV:  12    -0.360573070613E+03    0.57198E-01   -0.54627E-01 19760   0.249E+00    0.105E+00
DAV:  13    -0.360584226350E+03   -0.11156E-01   -0.55333E-02 20888   0.122E+00    0.102E+00
DAV:  14    -0.360593384316E+03   -0.91580E-02   -0.14344E-02 20296   0.597E-01    0.109E+00
DAV:  15    -0.360566507012E+03    0.26877E-01   -0.12608E-01 19792   0.196E+00    0.569E-01
DAV:  16    -0.360567603373E+03   -0.10964E-02   -0.18967E-02 20128   0.935E-01    0.262E-01
DAV:  17    -0.360563846725E+03    0.37566E-02   -0.67468E-03 18904   0.515E-01    0.155E-01
DAV:  18    -0.360563780683E+03    0.66042E-04   -0.11860E-03 20040   0.200E-01    0.126E-01
DAV:  19    -0.360562712154E+03    0.10685E-02   -0.99002E-04 18736   0.205E-01    0.987E-02
DAV:  20    -0.360562109951E+03    0.60220E-03   -0.52418E-04 18400   0.174E-01    0.503E-02
DAV:  21    -0.360562066014E+03    0.43937E-04   -0.59178E-04 15168   0.771E-02    0.649E-02
DAV:  22    -0.360561847693E+03    0.21832E-03   -0.84143E-05 14576   0.678E-02    0.440E-02
DAV:  23    -0.360561836430E+03    0.11262E-04   -0.13406E-04 14688   0.636E-02    0.617E-02
DAV:  24    -0.360561767927E+03    0.68503E-04   -0.27435E-05 12112   0.543E-02    0.470E-02
DAV:  25    -0.360561707793E+03    0.60134E-04   -0.54042E-05 15568   0.611E-02    0.222E-02
DAV:  26    -0.360561692973E+03    0.14821E-04   -0.52259E-05 12568   0.331E-02    0.144E-02
DAV:  27    -0.360561683188E+03    0.97846E-05   -0.43868E-06  9152   0.280E-02
   1 F= -.36056168E+03 E0= -.36054135E+03  d E =-.406642E-01
  in kB      43.86768    45.54675    43.41862    -0.05051    -0.04730    -0.46292
  external pressure =       44.28 kB  Pullay stress =        0.00 kB

Pb at 5 GPa, as DFT relaxed it:
Fm-3m; a 4.829, b 4.829, c 4.829, α 90.0, β 90.0, γ 90.0
Pb 4b 0.500 0.000 0.000
Pb has 12 neighbours at 3.41 Å.

VASP's OSZICAR for Pb at 5 GPa, and the stress from its OUTCAR, to which the script adds a correction for the finite basis (the Pulay stress):
       N       E                     dE             d eps       ncg     rms          rms(c)
DAV:   1    -0.555311189841E+02   -0.55531E+02   -0.19013E-01  5264   0.638E+00    0.328E-01
DAV:   2    -0.555265827587E+02    0.45362E-02   -0.95766E-03  5456   0.143E+00    0.117E-01
DAV:   3    -0.555263633208E+02    0.21944E-03   -0.19034E-03  5728   0.612E-01    0.383E-02
DAV:   4    -0.555264447507E+02   -0.81430E-04   -0.16364E-04  5536   0.704E-02    0.497E-03
DAV:   5    -0.555264471093E+02   -0.23586E-05   -0.21272E-06  5584   0.121E-02    0.311E-03
DAV:   6    -0.555264507206E+02   -0.36113E-05   -0.82707E-07  5440   0.377E-03    0.816E-04
DAV:   7    -0.555264512794E+02   -0.55878E-06   -0.33877E-08  4304   0.227E-03    0.136E-04
DAV:   8    -0.555264511483E+02    0.13110E-06   -0.68926E-09  2912   0.533E-04
   1 F= -.55526451E+02 E0= -.55523493E+02  d E =-.591537E-02
  in kB      46.89528    46.89528    46.89528    -0.00000    -0.00000    -0.00000
  external pressure =       46.90 kB  Pullay stress =        0.00 kB

TiH2 at 5 GPa, as DFT relaxed it:
I4/mmm; a 3.158, b 3.158, c 4.114, α 90.0, β 90.0, γ 90.0
Ti 2a 0.000 0.000 0.000
H 4d 0.500 0.000 0.250
Ti has 8 H at 1.88 Å; Ti–Ti contacts of 3.04 Å.

VASP's OSZICAR for TiH2 at 5 GPa, and the stress from its OUTCAR, to which the script adds a correction for the finite basis (the Pulay stress):
       N       E                     dE             d eps       ncg     rms          rms(c)
DAV:   1    -0.234230037694E+02   -0.23423E+02   -0.23012E-01 41572   0.603E+00    0.449E-01
DAV:   2    -0.234219783739E+02    0.10254E-02   -0.40476E-03 43928   0.147E+00    0.192E-01
DAV:   3    -0.234222540268E+02   -0.27565E-03   -0.47345E-04 42412   0.211E-01    0.989E-02
DAV:   4    -0.234224509931E+02   -0.19697E-03   -0.20158E-04 42860   0.141E-01    0.145E-02
DAV:   5    -0.234224556901E+02   -0.46970E-05   -0.78697E-06 43056   0.457E-02    0.555E-03
DAV:   6    -0.234224562820E+02   -0.59193E-06   -0.35506E-07 24332   0.124E-02
   1 F= -.23422456E+02 E0= -.23420242E+02  d E =-.442943E-02
  in kB      33.10752    33.10752    29.57744     0.00000     0.00000     0.00000
  external pressure =       31.93 kB  Pullay stress =        0.00 kB

YH3 at 5 GPa, as DFT relaxed it:
P63cm; a 6.208, b 6.208, c 6.450, α 90.0, β 90.0, γ 120.0
Y 6c 0.670 0.670 0.751
H 6c 0.304 0.304 0.592
H 6c 0.356 0.356 0.909
H 2a 0.000 0.000 0.823
H 4b 0.333 0.667 0.700
Y has 11 H at 2.10–2.49 Å.

VASP's OSZICAR for YH3 at 5 GPa, and the stress from its OUTCAR, to which the script adds a correction for the finite basis (the Pulay stress):
       N       E                     dE             d eps       ncg     rms          rms(c)
DAV:   1    -0.199416888051E+03   -0.19942E+03   -0.24149E+00  1728   0.679E+00    0.137E+00
DAV:   2    -0.199406684692E+03    0.10203E-01   -0.95042E-02  2256   0.104E+00    0.926E-01
DAV:   3    -0.199394608576E+03    0.12076E-01   -0.46953E-02  2080   0.724E-01    0.104E+00
DAV:   4    -0.199394828072E+03   -0.21950E-03   -0.24823E-03  2200   0.196E-01    0.993E-01
DAV:   5    -0.199394969540E+03   -0.14147E-03   -0.17413E-03  2024   0.162E-01    0.564E-01
DAV:   6    -0.199394855301E+03    0.11424E-03   -0.22964E-04  1984   0.604E-02    0.259E-01
DAV:   7    -0.199394826515E+03    0.28785E-04   -0.86230E-05  2144   0.328E-02    0.620E-02
DAV:   8    -0.199394824427E+03    0.20886E-05   -0.92582E-06  1320   0.111E-02
   1 F= -.19939482E+03 E0= -.19939473E+03  d E =-.187640E-03
  in kB      48.64162    48.64162    44.69581     0.00000     0.00000    -0.00000
  external pressure =       47.33 kB  Pullay stress =        0.00 kB

H at 5 GPa, as DFT relaxed it:
Cmce; a 3.668, b 3.613, c 3.651, α 90.0, β 90.0, γ 90.0
H 8f 0.500 0.073 0.571
H–H contacts of 0.74 Å.

VASP's OSZICAR for H at 5 GPa, and the stress from its OUTCAR, to which the script adds a correction for the finite basis (the Pulay stress):
       N       E                     dE             d eps       ncg     rms          rms(c)
DAV:   1    -0.134797487249E+02   -0.13480E+02   -0.11364E-01  7848   0.167E+00    0.111E-01
DAV:   2    -0.134801364032E+02   -0.38768E-03   -0.72199E-04 10880   0.145E-01    0.697E-02
DAV:   3    -0.134802470131E+02   -0.11061E-03   -0.10999E-04  8080   0.648E-02    0.380E-03
DAV:   4    -0.134802475227E+02   -0.50953E-06   -0.15178E-07 10848   0.202E-03    0.238E-03
DAV:   5    -0.134802481376E+02   -0.61496E-06   -0.35775E-07  8304   0.322E-03
   1 F= -.13480248E+02 E0= -.13480248E+02  d E =-.307569E-16
  in kB      41.96850    42.32930    42.49410     0.00000     0.00000     0.00000
  external pressure =       42.26 kB  Pullay stress =        0.00 kB
